# Inelastic neutron scattering: Ge2Bi3Sb3F32, polymorph S5

The nominal charges in Ge2Bi3Sb3F32 are Ge +4, Bi +3, Sb +5 and F -1.

Inelastic neutron scattering of polymorph S5: peaks of a powder's coherent one-phonon spectrum at 20 K, from the learned potential's phonons, averaged over Q from 2 to 10 1/Å
A peak is a bin, 1.28 meV wide, that stands over three combined standard errors above the dip between it and any higher one. The search starts after the first bin that lies wholly above 0.1 THz, and at most the ten highest are listed.
| Energy (meV) | THz | S (fm² per meV and atom) | Standard error of S over ten batches of directions |
| --- | --- | --- | --- |
| 3.2 | 0.77 | 0.3144 | ±0.0066 |
| 5.7 | 1.39 | 0.2714 | ±0.0046 |
| 17.2 | 4.17 | 0.0894 | ±0.0010 |
| 21.1 | 5.09 | 0.0862 | ±0.0016 |
| 24.9 | 6.02 | 0.0976 | ±0.0011 |
| 30.0 | 7.26 | 0.0416 | ±0.0007 |
| 33.8 | 8.18 | 0.0816 | ±0.0009 |
| 37.7 | 9.11 | 0.0504 | ±0.0005 |
| 45.3 | 10.96 | 0.0278 | ±0.0004 |
| 59.4 | 14.36 | 0.0246 | ±0.0003 |

Limits and warnings
The bars cover the sampling alone. Incoherent scattering, absorption, scattering by several phonons and the modes' widths are left out, as is which Q and E an instrument can reach.
With the force constants interpolated between the supercell's own wave vectors, S5 has imaginary modes down to 0.46i THz, which are left out of any sum that meets them. At q = (0, 1/4, 0) in the conventional cell's reciprocal axes, interpolation gives 0.46i THz, and a supercell that holds that wave vector gives 0.21 THz. So that mode is an artefact of the interpolation. False softness tends to overstate the atoms' thermal motion, and makes other values that hang on the lowest modes less sure.
In S5 43% of the rms force at 300 K isn't harmonic, so its values at that temperature and above are rough.
No separate long-range electric term is added to the phonons, so the splitting of longitudinal from transverse optical modes is missing at Γ and rough near it.

Wall time and hardware
The phonons, the pair distributions and the neutron spectra together, in the learned potential, for S5 (40 atoms in the cell): 78 s on one H100 and 20 CPU cores, both shared with up to five other calculations.
